# Phonons of HgN2O6 in DFT: Na3Hg2HN6O19

Calculated with VASP (r²SCAN+rVV10) and phonopy.

## The displacements

| Run | Atom | Displacement (Å) | Energy above the undisplaced cell (meV) | Restoring force over displacement (eV/Å²) | Electronic steps |
| --- | --- | --- | --- | --- | --- |
| 1 | N 1 | −0.0200 0.0000 0.0000 | 11.66 | 57.259 | 9 |
| 2 | N 1 | 0.0000 0.0000 −0.0200 | 10.24 | 50.096 | 9 |
| 3 | N 1 | 0.0000 −0.0200 0.0000 | 12.47 | 60.247 | 9 |
| 4 | N 2 | −0.0200 0.0000 0.0000 | 12.28 | 59.732 | 9 |
| 5 | N 2 | 0.0000 0.0000 −0.0200 | 10.89 | 52.635 | 9 |
| 6 | N 2 | 0.0000 −0.0200 0.0000 | 10.91 | 53.231 | 9 |
| 7 | N 6 | −0.0200 0.0000 0.0000 | 9.46 | 45.630 | 9 |
| 8 | N 6 | 0.0000 0.0000 −0.0200 | 12.95 | 64.402 | 9 |
| 9 | N 6 | 0.0000 −0.0200 0.0000 | 11.88 | 57.344 | 9 |
| 10 | N 13 | −0.0200 0.0000 0.0000 | 12.21 | 59.679 | 9 |
| 11 | N 13 | 0.0000 0.0000 −0.0200 | 11.04 | 53.236 | 9 |
| 12 | N 13 | 0.0000 −0.0200 0.0000 | 10.78 | 52.769 | 9 |
| 13 | O 17 | −0.0200 0.0000 0.0000 | 2.53 | 10.683 | 9 |
| 14 | O 17 | 0.0000 0.0000 −0.0200 | 7.62 | 36.798 | 9 |
| 15 | O 17 | 0.0000 −0.0200 0.0000 | 4.29 | 21.406 | 9 |
| 16 | O 18 | −0.0200 0.0000 0.0000 | 2.63 | 11.788 | 9 |
| 17 | O 18 | 0.0000 0.0000 −0.0200 | 3.66 | 17.067 | 9 |
| 18 | O 18 | 0.0000 −0.0200 0.0000 | 8.20 | 39.035 | 9 |
| 19 | O 21 | −0.0200 0.0000 0.0000 | 6.64 | 31.237 | 9 |
| 20 | O 21 | 0.0000 0.0000 −0.0200 | 2.95 | 13.202 | 9 |
| 21 | O 21 | 0.0000 −0.0200 0.0000 | 5.02 | 23.700 | 9 |
| 22 | O 25 | −0.0200 0.0000 0.0000 | 5.50 | 26.453 | 9 |
| 23 | O 25 | 0.0000 0.0000 −0.0200 | 5.83 | 27.586 | 9 |
| 24 | O 25 | 0.0000 −0.0200 0.0000 | 3.82 | 17.709 | 9 |
| 25 | O 29 | −0.0200 0.0000 0.0000 | 2.94 | 13.824 | 9 |
| 26 | O 29 | 0.0000 0.0000 −0.0200 | 7.18 | 35.213 | 9 |
| 27 | O 29 | 0.0000 −0.0200 0.0000 | 4.72 | 22.376 | 9 |
| 28 | O 33 | −0.0200 0.0000 0.0000 | 5.83 | 26.919 | 9 |
| 29 | O 33 | 0.0000 0.0000 −0.0200 | 3.40 | 14.873 | 9 |
| 30 | O 33 | 0.0000 −0.0200 0.0000 | 6.50 | 30.814 | 9 |
| 31 | O 37 | −0.0200 0.0000 0.0000 | 8.23 | 40.425 | 9 |
| 32 | O 37 | 0.0000 0.0000 −0.0200 | 4.36 | 21.032 | 9 |
| 33 | O 37 | 0.0000 −0.0200 0.0000 | 2.50 | 11.458 | 9 |
| 34 | O 41 | −0.0200 0.0000 0.0000 | 5.56 | 26.204 | 9 |
| 35 | O 41 | 0.0000 0.0000 −0.0200 | 3.06 | 14.047 | 9 |
| 36 | O 41 | 0.0000 −0.0200 0.0000 | 6.19 | 28.988 | 9 |
| 37 | O 42 | −0.0200 0.0000 0.0000 | 8.21 | 40.638 | 9 |
| 38 | O 42 | 0.0000 0.0000 −0.0200 | 4.56 | 21.384 | 9 |
| 39 | O 42 | 0.0000 −0.0200 0.0000 | 2.56 | 11.485 | 9 |
| 40 | O 49 | −0.0200 0.0000 0.0000 | 3.73 | 16.813 | 9 |
| 41 | O 49 | 0.0000 0.0000 −0.0200 | 2.87 | 13.262 | 9 |
| 42 | O 49 | 0.0000 −0.0200 0.0000 | 7.75 | 36.555 | 9 |
| 43 | O 53 | −0.0200 0.0000 0.0000 | 5.02 | 23.725 | 9 |
| 44 | O 53 | 0.0000 0.0000 −0.0200 | 6.55 | 30.248 | 9 |
| 45 | O 53 | 0.0000 −0.0200 0.0000 | 4.36 | 19.139 | 9 |
| 46 | O 55 | −0.0200 0.0000 0.0000 | 3.16 | 14.229 | 9 |
| 47 | O 55 | 0.0000 0.0000 −0.0200 | 6.96 | 34.177 | 9 |
| 48 | O 55 | 0.0000 −0.0200 0.0000 | 4.99 | 23.790 | 9 |
| 49 | Hg 65 | −0.0200 0.0000 0.0000 | 1.54 | 6.444 | 9 |
| 50 | Hg 65 | 0.0000 0.0000 −0.0200 | 1.43 | 5.738 | 9 |
| 51 | Hg 65 | 0.0000 −0.0200 0.0000 | 1.63 | 7.078 | 9 |
| 52 | Hg 69 | −0.0200 0.0000 0.0000 | 1.11 | 4.279 | 9 |
| 53 | Hg 69 | 0.0000 0.0000 −0.0200 | 1.75 | 7.436 | 9 |
| 54 | Hg 69 | 0.0000 −0.0200 0.0000 | 1.78 | 7.652 | 9 |
| 55 | N 1 | 0.0200 0.0000 0.0000 | 11.49 | 55.856 | 9 |
| 56 | N 1 | 0.0000 0.0000 0.0200 | 9.97 | 48.279 | 9 |
| 57 | N 1 | 0.0000 0.0200 0.0000 | 12.86 | 63.761 | 9 |
| 58 | N 2 | 0.0200 0.0000 0.0000 | 12.60 | 62.099 | 9 |
| 59 | N 2 | 0.0000 0.0000 0.0200 | 11.14 | 54.850 | 9 |
| 60 | N 2 | 0.0000 0.0200 0.0000 | 10.66 | 51.925 | 9 |
| 61 | N 6 | 0.0200 0.0000 0.0000 | 9.10 | 44.449 | 9 |
| 62 | N 6 | 0.0000 0.0000 0.0200 | 12.89 | 62.196 | 9 |
| 63 | N 6 | 0.0000 0.0200 0.0000 | 12.26 | 60.704 | 9 |
| 64 | N 13 | 0.0200 0.0000 0.0000 | 12.68 | 62.114 | 9 |
| 65 | N 13 | 0.0000 0.0000 0.0200 | 11.27 | 55.620 | 9 |
| 66 | N 13 | 0.0000 0.0200 0.0000 | 10.62 | 51.545 | 9 |
| 67 | O 17 | 0.0200 0.0000 0.0000 | 2.26 | 10.562 | 9 |
| 68 | O 17 | 0.0000 0.0000 0.0200 | 8.54 | 41.364 | 9 |
| 69 | O 17 | 0.0000 0.0200 0.0000 | 4.72 | 20.925 | 9 |
| 70 | O 18 | 0.0200 0.0000 0.0000 | 2.63 | 11.800 | 9 |
| 71 | O 18 | 0.0000 0.0000 0.0200 | 3.65 | 16.839 | 9 |
| 72 | O 18 | 0.0000 0.0200 0.0000 | 8.97 | 44.237 | 9 |
| 73 | O 21 | 0.0200 0.0000 0.0000 | 7.00 | 34.326 | 9 |
| 74 | O 21 | 0.0000 0.0000 0.0200 | 2.88 | 13.303 | 9 |
| 75 | O 21 | 0.0000 0.0200 0.0000 | 5.22 | 24.836 | 9 |
| 76 | O 25 | 0.0200 0.0000 0.0000 | 5.29 | 24.878 | 9 |
| 77 | O 25 | 0.0000 0.0000 0.0200 | 6.18 | 29.746 | 9 |
| 78 | O 25 | 0.0000 0.0200 0.0000 | 3.76 | 17.504 | 9 |
| 79 | O 29 | 0.0200 0.0000 0.0000 | 3.15 | 13.945 | 9 |
| 80 | O 29 | 0.0000 0.0000 0.0200 | 6.79 | 31.957 | 9 |
| 81 | O 29 | 0.0000 0.0200 0.0000 | 4.98 | 23.404 | 9 |
| 82 | O 33 | 0.0200 0.0000 0.0000 | 5.84 | 28.685 | 9 |
| 83 | O 33 | 0.0000 0.0000 0.0200 | 3.10 | 14.970 | 9 |
| 84 | O 33 | 0.0000 0.0200 0.0000 | 5.90 | 28.467 | 9 |
| 85 | O 37 | 0.0200 0.0000 0.0000 | 7.59 | 36.063 | 9 |
| 86 | O 37 | 0.0000 0.0000 0.0200 | 4.70 | 21.543 | 9 |
| 87 | O 37 | 0.0000 0.0200 0.0000 | 2.59 | 11.284 | 9 |
| 88 | O 41 | 0.0200 0.0000 0.0000 | 5.81 | 27.959 | 9 |
| 89 | O 41 | 0.0000 0.0000 0.0200 | 3.11 | 14.106 | 9 |
| 90 | O 41 | 0.0000 0.0200 0.0000 | 6.43 | 31.462 | 9 |
| 91 | O 42 | 0.0200 0.0000 0.0000 | 7.69 | 36.243 | 9 |
| 92 | O 42 | 0.0000 0.0000 0.0200 | 4.69 | 22.135 | 9 |
| 93 | O 42 | 0.0000 0.0200 0.0000 | 2.54 | 11.384 | 9 |
| 94 | O 49 | 0.0200 0.0000 0.0000 | 3.49 | 16.545 | 9 |
| 95 | O 49 | 0.0000 0.0000 0.0200 | 2.99 | 13.342 | 9 |
| 96 | O 49 | 0.0000 0.0200 0.0000 | 8.29 | 41.045 | 9 |
| 97 | O 53 | 0.0200 0.0000 0.0000 | 5.27 | 25.026 | 9 |
| 98 | O 53 | 0.0000 0.0000 0.0200 | 5.63 | 28.005 | 9 |
| 99 | O 53 | 0.0000 0.0200 0.0000 | 3.78 | 18.814 | 9 |
| 100 | O 55 | 0.0200 0.0000 0.0000 | 3.05 | 14.122 | 9 |
| 101 | O 55 | 0.0000 0.0000 0.0200 | 6.62 | 31.096 | 9 |
| 102 | O 55 | 0.0000 0.0200 0.0000 | 4.85 | 22.723 | 9 |
| 103 | Hg 65 | 0.0200 0.0000 0.0000 | 1.57 | 6.436 | 9 |
| 104 | Hg 65 | 0.0000 0.0000 0.0200 | 1.40 | 5.735 | 9 |
| 105 | Hg 65 | 0.0000 0.0200 0.0000 | 1.80 | 7.412 | 9 |
| 106 | Hg 69 | 0.0200 0.0000 0.0000 | 1.13 | 4.245 | 9 |
| 107 | Hg 69 | 0.0000 0.0000 0.0200 | 1.74 | 7.391 | 9 |
| 108 | Hg 69 | 0.0000 0.0200 0.0000 | 1.82 | 7.601 | 9 |

## The run that the report quotes

```
DAV:   3    -0.836837182609E+03   -0.57998E-02   -0.17633E-01  5056   0.135E+00    0.131E+00
DAV:   4    -0.836838806235E+03   -0.16236E-02   -0.49094E-02  5296   0.979E-01    0.589E-01
DAV:   5    -0.836834789608E+03    0.40166E-02   -0.82990E-03  4800   0.403E-01    0.154E-01
DAV:   6    -0.836834645202E+03    0.14441E-03   -0.39254E-03  4944   0.186E-01    0.535E-02
DAV:   7    -0.836834657709E+03   -0.12507E-04   -0.20074E-04  5040   0.588E-02    0.294E-02
DAV:   8    -0.836834660510E+03   -0.28005E-05   -0.24949E-05  4560   0.213E-02    0.877E-03
DAV:   9    -0.836834661309E+03   -0.79974E-06   -0.99980E-07  2352   0.659E-03
   1 F= -.83683466E+03 E0= -.83683466E+03  d E =-.708360E-25
```

```
  FREE ENERGIE OF THE ION-ELECTRON SYSTEM (eV)
  ---------------------------------------------------
  free  energy   TOTEN  =      -836.83466131 eV

  energy  without entropy=     -836.83466131  energy(sigma->0) =     -836.83466131
 POSITION                                       TOTAL-FORCE (eV/Angst)
 -----------------------------------------------------------------------------------
     -6.35432     -3.18067     -4.77783        -0.003063     -0.002792      0.000279
     -1.28975     -8.42423     -6.99106         0.000014      0.006577      0.002632
     -6.23467     -6.89545     -3.19719        -0.000369     -0.006674      0.003444
     -2.47246     -8.42423     -3.19719         0.004701     -0.008543     -0.006889
     -5.05196     -6.89545     -6.99106        -0.001293     -0.004013      0.005346
     -6.53179    -10.91014     -4.52559        -0.290284      0.243761      1.282080
     -0.99263     -4.40954     -0.71172        -0.005862     -0.005454     -0.003663
     -4.75484    -10.91014     -0.71172        -0.010214      0.000593     -0.023771
     -2.76958     -4.40954     -4.50559         0.005754     -0.005613     -0.003053
     -1.17010    -12.13900     -0.98396         0.002704      0.013918     -0.008141
     -4.93231     -3.18067     -0.98396         0.002952     -0.003236     -0.000157
     -2.59211    -12.13900     -4.77783         0.000591     -0.009844      0.008970
     -1.25689     -0.80862     -7.09395        -0.004543     -0.003287     -0.000563
     -6.26753    -14.51106     -3.30008         0.012204      0.007424      0.002616
     -2.50532     -0.80862     -3.30008         0.004784     -0.001932      0.001167
     -5.01910    -14.51106     -7.09395         0.010930     -0.016958      0.008663
     -1.22004     -3.81270     -1.78977         0.006475     -0.010506     -0.009079
     -1.36522    -13.25755     -0.45319         0.001120     -0.011694      0.008299
     -5.12743     -2.06212     -0.45319        -0.000537      0.005561      0.000749
     -2.39699    -13.25755     -4.24706         0.001319      0.000697     -0.005510
     -7.33286     -3.87732     -4.41518         0.002958      0.001613      0.002068
     -0.19156    -11.44236     -0.62131        -0.005777     -0.008129      0.012471
     -3.95377     -3.87732     -0.62131        -0.002945      0.001650      0.002144
     -3.57065    -11.44236     -4.41518         0.002166     -0.003849     -0.000900
     -1.81282    -11.72438     -5.66173         0.008716     -0.004197     -0.009117
     -5.71160     -3.59530     -1.86786        -0.000137      0.000716     -0.000981
     -1.94939    -11.72438     -1.86786         0.003327     -0.004988      0.005365
     -5.57503     -3.59530     -5.66173         0.000408      0.000566     -0.001397
     -5.28381    -15.23143     -6.10265        -0.007172      0.003144     -0.003652
     -2.24061     -0.08824     -2.30878         0.004059      0.003844     -0.000333
     -6.00282    -15.23143     -2.30878         0.002157      0.000081     -0.002753
     -1.52160     -0.08824     -6.10265        -0.006519      0.001817      0.000117
     -5.81617    -13.61637     -7.44808        -0.008825      0.020300      0.014783
     -1.70825     -1.70330     -3.65421        -0.006434     -0.005482      0.008036
     -5.47046    -13.61637     -3.65421        -0.007858      0.004168      0.001816
     -2.05396     -1.70330     -7.44808         0.006748     -0.004821      0.008361
     -3.95131    -14.69311     -0.13675        -0.007118     -0.000469     -0.004297
     -3.57311     -0.62656     -3.93062        -0.002216      0.003472     -0.007214
     -7.33532    -14.69311     -3.93062        -0.005673      0.000443     -0.017826
     -0.18910     -0.62656     -0.13675         0.001826      0.003805     -0.005719
     -2.08067     -9.33751     -7.31478        -0.002424     -0.000646      0.000006
     -3.99982     -7.08379     -0.04852        -0.001104      0.001302     -0.001541
     -3.52460     -8.23589     -3.84239        -0.001207      0.003638     -0.000389
     -7.28681     -7.08379     -3.84239         0.001891      0.002971     -0.001210
     -2.54217     -3.81270     -5.58364        -0.006440     -0.010280     -0.009648
     -4.98225    -11.50697     -1.78977         0.011688      0.014207      0.000183
     -6.15920     -2.06212     -4.24706         0.000651      0.005170      0.000190
     -6.30438    -11.50697     -5.58364         0.113120     -0.195953     -0.594825
     -2.19424     -5.50424     -4.27694         0.004316      0.004424     -0.004178
     -5.33018     -9.81544     -0.48307        -0.004366     -0.003461      0.002327
     -1.56797     -5.50424     -0.48307        -0.003871      0.004116     -0.003403
     -5.95645     -9.81544     -4.27694         0.013523     -0.071281     -0.246678
     -3.55943     -3.93746     -3.66320        -0.002008      0.015224      0.014675
     -3.96499    -11.38221     -7.45707         0.006059     -0.019439      0.025622
     -1.55768     -7.69075     -6.00649         0.001690     -0.000866     -0.003164
     -7.32164    -11.38221     -3.66320         0.195767      0.090614     -0.395159
     -0.23761     -8.23589     -0.04852        -0.000753     -0.002086     -0.000678
     -5.84288     -5.98216     -7.31478        -0.001860      0.000595     -0.002558
     -1.68154     -9.33751     -3.52091        -0.009036      0.011651      0.001194
     -5.44375     -5.98216     -3.52091         0.001781      0.000605     -0.001764
     -5.31989     -7.62892     -6.00649         0.002464      0.005745     -0.006438
     -2.20453     -7.69075     -2.21262        -0.003351      0.005890      0.003822
     -5.96674     -7.62892     -2.21262        -0.001695      0.002624     -0.004012
     -0.20278     -3.93746     -7.45707         0.002257      0.015143      0.015060
     -3.65492    -13.45506     -2.12120         0.000805      0.003966     -0.001022
     -3.86950     -1.86462     -5.91507         0.001124     -0.003510      0.001728
     -0.10729    -13.45506     -5.91507        -0.039452     -0.051153     -0.003676
     -7.41713     -1.86462     -2.12120        -0.000472     -0.001995      0.000689
     -7.35675     -9.54371     -2.02664         0.007746     -0.038943     -0.059204
     -0.16767     -5.77596     -5.82051         0.002297     -0.002726      0.000753
     -3.92988     -9.54371     -5.82051         0.002721      0.018083      0.010422
     -3.59454     -5.77596     -2.02664        -0.000936     -0.005299     -0.001520
 -----------------------------------------------------------------------------------
    total drift:                               -0.000051      0.000201      0.004956
```

## Frequencies at the wave vectors that the supercell holds, in THz

Further known sources of error: the phonons' missing dipole–dipole term.
